# Inelastic neutron scattering: Co3Mo5F26, polymorph S52

The nominal charges in Co3Mo5F26 are Co +2, Mo +4 and F -1.

Inelastic neutron scattering of polymorph S52: peaks of a powder's coherent one-phonon spectrum at 20 K, from the learned potential's phonons, averaged over Q from 2 to 10 1/Å
A peak is a bin, 1.16 meV wide, that stands over three combined standard errors above the dip between it and any higher one. The search starts after the first bin that lies wholly above 0.1 THz, and at most the ten highest are listed.
| Energy (meV) | THz | S (fm² per meV and atom) | Standard error of S over ten batches of directions |
| --- | --- | --- | --- |
| 4.1 | 0.98 | 0.1262 | ±0.0056 |
| 9.9 | 2.39 | 0.1677 | ±0.0033 |
| 16.8 | 4.07 | 0.1194 | ±0.0019 |
| 19.2 | 4.63 | 0.0918 | ±0.0009 |
| 23.8 | 5.76 | 0.0770 | ±0.0011 |
| 35.4 | 8.57 | 0.0556 | ±0.0010 |
| 40.1 | 9.69 | 0.0237 | ±0.0008 |
| 45.9 | 11.10 | 0.0254 | ±0.0006 |
| 54.0 | 13.06 | 0.0281 | ±0.0008 |
| 69.1 | 16.71 | 0.0282 | ±0.0005 |

Limits and warnings
The bars cover the sampling alone. Incoherent scattering, absorption, scattering by several phonons and the modes' widths are left out, as is which Q and E an instrument can reach.
In S52 42% of the rms force at 600 K isn't harmonic, so its values at that temperature and above are rough.
For Co in S52 40% of the rms force isn't harmonic at 300 K, so that element's motion is rough from there.
No separate long-range electric term is added to the phonons, so the splitting of longitudinal from transverse optical modes is missing at Γ and rough near it.
The potential has no spins, and magnetic scattering is left out.

Wall time and hardware
The phonons, the pair distributions and the neutron spectra together, in the learned potential, for S52 (34 atoms in the cell): 21 s on one H100 and 20 CPU cores, both shared with up to five other calculations.
